# Thermal expansion and heat capacity: Cs6KTlZn6Au4Cl24, polymorph S7

The nominal charges in Cs6KTlZn6Au4Cl24 are Cs +1, K +1, Tl +1, Zn +2, Au +1 and Cl -1.

Thermal expansion and heat capacity of polymorph S7, from harmonic phonons in the learned potential
| At 300 K | Value | Error bar | The bar covers |
| --- | --- | --- | --- |
| Volume expansion, first order (10⁻⁶/K) | 118.7 | ±40.3 | supercell, mesh and strain; the two theories |
| Grüneisen parameter, αBV/Cv | 0.99 | ±0.34 | supercell, mesh and strain; the two theories |
| Cp (J/(K mol of atoms)) | 24.65 | ±0.66 | supercell, mesh and strain; the expansion's bar |
| Vibrational entropy (J/(K mol of atoms)) | 44.55 | ±0.02 | supercell, mesh and strain |
| Static bulk modulus (GPa) | 10.9 | ±0.1 | supercell, mesh and strain |
| Cp (J/(g K)) | 0.337 | ±0.009 | supercell, mesh and strain; the expansion's bar |
| Debye temperature of the hot limit, from the mean square frequency (K) | 314 | not calculated | nothing |

Linear expansion of S7 at 300 K, to first order (10⁻⁶/K)
| Run | Along a | Along b | Along c | Least principal value | Middle | Greatest |
| --- | --- | --- | --- | --- | --- | --- |
| Main | 34.8 | 48.2 | 44.5 | 8.0 | 51.8 | 58.8 |
| Repeated with other settings | 34.1 | 33.9 | 51.9 | 9.4 | 40.2 | 62.3 |

Against temperature
| T (K) | Volume expansion, first order (10⁻⁶/K) | Volume expansion, quasi-harmonic over volume (10⁻⁶/K) | Cp, first order (J/(g K)) | Bulk modulus, quasi-harmonic over volume (GPa) |
| --- | --- | --- | --- | --- |
| 100 | 104.8 | 113.5 | 0.251 | 9.5 |
| 200 | 115.9 | 142.5 | 0.314 | 8.4 |
| 300 | 118.7 | none | 0.337 | none |
| 400 | 119.7 | none | 0.349 | none |

Sources of the error bar on the first-order volume expansion of S7, added in quadrature
| Source | Arithmetic | Change (10⁻⁶/K) |
| --- | --- | --- |
| supercell, mesh and strain | 111.93 − 118.68 | −6.75 |
| the two theories | (142.45 − 115.94) × 300/200 | 39.76 |

Limits and warnings
No bar covers anharmonicity beyond the quasi-harmonic level or the functional's error.
In S7 61% of the rms force at 600 K isn't harmonic, so its values at that temperature and above are rough.
For K in S7 62% of the rms force isn't harmonic at 300 K, so that element's motion is rough from there.
No separate long-range electric term is added to the phonons, so the splitting of longitudinal from transverse optical modes is missing at Γ and rough near it.
Values above room temperature assume that the phase survives.

Wall time and hardware
The relaxation and the phonons at rest, under strain and at each volume, with their tests, in the learned potential, for S7 (42 atoms in the cell): 13 s on one H100 and 20 CPU cores, both shared with up to five other calculations.
